# Local structure and the atoms' vibrations: KRbNb3TlO9, polymorph S1401

The nominal charges in KRbNb3TlO9 are K +1, Rb +1, Nb +5, Tl +1 and O -2.

Local structure and the atoms' vibrations of polymorph S1401: near contacts, from the learned potential's harmonic phonons
| Pair | Contacts in the primitive cell | Mean length (Å) | Static variance (Å²) | Thermal σ² at 20 K (Å²) | At 300 K | Range of lengths (Å) | Range of σ² at 300 K |
| --- | --- | --- | --- | --- | --- | --- | --- |
| K–O | 28 | 2.896 | 0.0433 | 0.0086 | 0.0383 | 2.625 to 3.301 | 0.0122 to 0.1671 |
| Rb–O | 27 | 2.928 | 0.0315 | 0.0063 | 0.0260 | 2.689 to 3.265 | 0.0091 to 0.1144 |
| Nb–O | 60 | 1.956 | 0.0116 | 0.0023 | 0.0033 | 1.770 to 2.086 | 0.0015 to 0.0052 |
| Tl–O | 26 | 2.895 | 0.0261 | 0.0071 | 0.0409 | 2.651 to 3.202 | 0.0187 to 0.0794 |
| K–Rb from 3.32 Å | 1 | 3.316 | 0.0000 | 0.0048 | 0.0173 | 3.316 to 3.316 | 0.0173 to 0.0173 |
| K–Rb from 3.65 Å | 1 | 3.655 | 0.0000 | 0.0064 | 0.0371 | 3.655 to 3.655 | 0.0371 to 0.0371 |
| K–Rb from 3.89 Å | 1 | 3.894 | 0.0000 | 0.0119 | 0.0978 | 3.894 to 3.894 | 0.0978 to 0.0978 |
| K–Rb from 4.13 Å | 5 | 4.257 | 0.0138 | 0.0101 | 0.0838 | 4.127 to 4.405 | 0.0378 to 0.1541 |

The atoms' vibrations in S1401, where β is the reduced partition function ratio for a nominal isotope one unit heavier than the element's mean mass
| Element | Kinetic energy at 300 K (meV) | Mean force constant (N/m) | 1000 ln β per mass unit at 300 K | At 600 K |
| --- | --- | --- | --- | --- |
| O | 53.83 | 220 | 34.26 | 9.49 |
| K | 39.97 | 37 | 1.15 | 0.29 |
| Rb | 39.49 | 49 | 0.32 | 0.08 |
| Nb | 45.75 | 579 | 2.87 | 0.78 |
| Tl | 38.97 | 32 | 0.04 | 0.01 |

Limits and warnings
The motion is harmonic, so the peaks are symmetric. These values have no error bar of their own.
With the force constants interpolated between the supercell's own wave vectors, S1401 has imaginary modes down to 0.27i THz, which are left out of any sum that meets them. At q = (1/8, 0, 1/8) in the conventional cell's reciprocal axes, interpolation gives 0.27i THz, and a supercell that holds that wave vector gives 0.27 THz. So that mode is an artefact of the interpolation.
For Tl in S1401 63% of the rms force isn't harmonic at 300 K, so that element's motion is rough from there.
No separate long-range electric term is added to the phonons, so the splitting of longitudinal from transverse optical modes is missing at Γ and rough near it.
The K–O shell has no clear end, as the next distance after 3.301 Å is 3.596 Å.
The Rb–O shell has no clear end, as the next distance after 3.265 Å is 3.421 Å.
The list of Nb–O contacts stops at a gap after 2.086 Å. The next, at 2.344 Å, is still a close one, so the count doesn't give the coordination number.
The Tl–O shell has no clear end, as the next distance after 3.202 Å is 3.364 Å.

Wall time and hardware
The phonons, the pair distributions and the neutron spectra together, in the learned potential, for S1401 (60 atoms in the cell): 128 s on one H100 and 20 CPU cores, both shared with up to five other calculations.
